# A search for the first reaction for Fr: Fr5Hg

Its self-consistent runs, the preliminary ones and those for corrections included. Energies and band edges depend on the cutoff and k-points, and different programs and functionals share no zero
| Program | Functional | Cutoff (eV) | Cell | Å³/atom | k-points | Energy (eV) | Pressure (GPa) | Largest force (eV/Å) |
| --- | --- | --- | --- | --- | --- | --- | --- | --- |
| VASP | r2scan+rvv10 | 600 | O1H2 | 650.000 | 1 | −15.06425 | −0.002 | 0.0013 |
| VASP | r2scan+rvv10 | 600 | O1H2 | 650.000 | 1 | −15.06427 | −0.002 | 0.0012 |
| VASP | r2scan+rvv10 (spin) | 500 | H24O12 | 7.553 | 6 | −189.25167 |  | 0.1471 |
| VASP | r2scan+rvv10 | 600 | H24O12 | 7.623 | 6 | −189.36404 | 0.038 | 0.0119 |
| VASP | r2scan+rvv10 | 600 | H24O12 | 7.623 | 16 | −189.36406 | −0.232 | 0.0119 |
| VASP | r2scan+rvv10 (spin) | 500 | H24O12 | 7.799 | 6 | −189.14530 |  | 0.1302 |
| VASP | r2scan+rvv10 | 600 | H24O12 | 7.701 | 6 | −189.29032 | 0.011 | 0.0062 |
| VASP | r2scan+rvv10 | 600 | H24O12 | 7.701 | 18 | −189.29003 | −0.193 | 0.0065 |
| VASP | r2scan+rvv10 (spin) | 500 | H8O4 | 6.227 | 12 | −63.04217 |  | 0.1829 |
| VASP | r2scan+rvv10 | 600 | H8O4 | 6.064 | 12 | −63.09340 | 0.126 | 0.0226 |
| VASP | r2scan+rvv10 | 600 | H8O4 | 6.064 | 40 | −63.09294 | −0.169 | 0.0225 |
| VASP | r2scan+rvv10 (spin) | 500 | Fr1H1 | 33.509 | 8 | −65.77465 |  | 0.0000 |
| VASP | r2scan+rvv10 | 600 | Fr1H1 | 32.956 | 8 | −65.77587 | −0.007 | 0.0000 |
| VASP | r2scan+rvv10 | 600 | Fr1H1 | 32.956 | 20 | −65.77723 | −0.029 | 0.0000 |
| VASP | r2scan+rvv10 (spin) | 500 | Fr2H2O2 | 19.506 | 12 | −150.56443 |  | 0.8502 |
| VASP | r2scan+rvv10 | 600 | Fr2H2O2 | 19.184 | 12 | −150.59659 | −0.100 | 0.0115 |
| VASP | r2scan+rvv10 | 600 | Fr2H2O2 | 19.184 | 42 | −150.59782 | −0.113 | 0.0127 |
| VASP | r2scan+rvv10 (spin) | 500 | Fr4H3 | 43.767 | 4 | −259.09804 |  | 0.0731 |
| VASP | r2scan+rvv10 | 600 | Fr4H3 | 41.863 | 5 | −259.04498 | −0.011 | 0.0072 |
| VASP | r2scan+rvv10 | 600 | Fr4H3 | 41.863 | 24 | −259.08568 | −0.045 | 0.0187 |
| VASP | r2scan+rvv10 (spin) | 500 | Fr8H1 | 97.021 | 3 | −499.03552 |  | 0.0832 |
| VASP | r2scan+rvv10 (spin) | 600 | Fr8H1 | 90.532 | 4 | −498.86772 | −0.012 | 0.0145 |
| VASP | r2scan+rvv10 | 500 | Fr8H1 | 90.532 | 10 | −498.86619 |  | 0.0285 |
| VASP | r2scan+rvv10 (spin) | 500 | Fr8H1 | 90.532 | 10 | −498.93395 |  | 0.0360 |
| VASP | r2scan+rvv10 (spin) | 600 | Fr8H1 | 90.532 | 14 | −498.94985 | −0.003 | 0.0274 |
| VASP | r2scan+rvv10 (spin) | 500 | Fr21O3 | 101.151 | 4 | −1327.85092 |  | 0.1559 |
| VASP | r2scan+rvv10 | 600 | Fr21O3 | 86.850 | 4 | −1327.84035 | −0.008 | 0.0391 |
| VASP | r2scan+rvv10 | 600 | Fr21O3 | 86.850 | 9 | −1327.92869 | 0.001 | 0.0546 |
| VASP | r2scan+rvv10 (spin) | 500 | Fr10H2 | 88.398 | 4 | −626.30187 |  | 0.0796 |
| VASP | r2scan+rvv10 (spin) | 600 | Fr10H2 | 80.471 | 4 | −626.39255 | 0.008 | 0.0119 |
| VASP | r2scan+rvv10 | 500 | Fr10H2 | 80.471 | 14 | −626.33914 |  | 0.0139 |
| VASP | r2scan+rvv10 (spin) | 500 | Fr10H2 | 80.471 | 14 | −626.45176 |  | 0.0115 |
| VASP | r2scan+rvv10 (spin) | 600 | Fr10H2 | 80.471 | 20 | −626.44882 | 0.023 | 0.0104 |
| VASP | r2scan+rvv10 (spin) | 500 | Fr18O4 | 81.388 | 3 | −1151.24124 |  | 0.1087 |
| VASP | r2scan+rvv10 (spin) | 600 | Fr18O4 | 71.662 | 4 | −1151.28400 | −0.005 | 0.0327 |
| VASP | r2scan+rvv10 (spin) | 600 | Fr18O4 | 71.930 | 4 | −1151.28531 | −0.013 | 0.0158 |
| VASP | r2scan+rvv10 | 600 | Fr18O4 | 71.930 | 15 | −1151.26138 | −0.005 | 0.0307 |
| VASP | r2scan+rvv10 (spin) | 500 | Fr2 | 120.883 | 8 | −123.83159 |  | 0.0000 |
| VASP | r2scan+rvv10 | 600 | Fr2 | 114.678 | 18 | −123.84786 | 0.009 | 0.0000 |
| VASP | r2scan+rvv10 | 600 | Fr2 | 114.678 | 56 | −123.83460 | −0.013 | 0.0000 |
| VASP | r2scan+rvv10 (spin) | 500 | Fr4 | 119.090 | 6 | −247.67135 |  | 0.0100 |
| VASP | r2scan+rvv10 (spin) | 600 | Fr4 | 110.432 | 9 | −247.60351 | −0.006 | 0.0016 |
| VASP | r2scan+rvv10 | 500 | Fr4 | 110.432 | 16 | −247.61547 |  | 0.0064 |
| VASP | r2scan+rvv10 (spin) | 500 | Fr4 | 110.432 | 16 | −247.64415 |  | 0.0033 |
| VASP | r2scan+rvv10 (spin) | 500 | Fr4 | 110.432 | 16 | −247.61549 |  | 0.0064 |
| VASP | r2scan+rvv10 (spin) | 500 | Fr4 | 110.432 | 16 | −247.61551 |  | 0.0062 |
| VASP | r2scan+rvv10 (spin) | 500 | Fr8 | 110.432 | 12 | −495.34097 |  | 0.0069 |
| VASP | r2scan+rvv10 (spin) | 500 | Fr4 | 110.432 | 20 | −247.66990 |  | 0.0068 |
| VASP | r2scan+rvv10 (spin) | 500 | Fr4 | 110.432 | 20 | −247.66990 |  | 0.0069 |
| VASP | r2scan+rvv10 (spin) | 500 | Fr4 | 110.432 | 16 | −247.61548 |  | 0.0064 |
| VASP | r2scan+rvv10 | 600 | Fr4 | 116.622 | 10 | −247.56889 | 0.001 | 0.0036 |
| VASP | r2scan+rvv10 (spin) | 600 | Fr4 | 110.432 | 60 | −247.66285 | 0.053 | 0.0061 |
| VASP | r2scan+rvv10 | 600 | Fr4 | 116.622 | 52 | −247.65486 | −0.050 | 0.0098 |
| VASP | r2scan+rvv10 (spin) | 500 | Fr8 | 118.684 | 4 | −495.58165 |  | 0.0204 |
| VASP | r2scan+rvv10 | 600 | Fr8 | 113.425 | 7 | −495.34398 | 0.016 | 0.0098 |
| VASP | r2scan+rvv10 | 600 | Fr8 | 113.425 | 37 | −495.34680 | −0.006 | 0.0098 |
| VASP | r2scan+rvv10 (spin) | 500 | Fr6H5 | 39.022 | 8 | −390.46860 |  | 0.0256 |
| VASP | r2scan+rvv10 (spin) | 600 | Fr6H5 | 37.671 | 10 | −390.48963 | −0.008 | 0.0101 |
| VASP | r2scan+rvv10 | 500 | Fr6H5 | 37.671 | 22 | −390.30026 |  | 0.0435 |
| VASP | r2scan+rvv10 (spin) | 500 | Fr6H5 | 37.671 | 22 | −390.49434 |  | 0.0119 |
| VASP | r2scan+rvv10 (spin) | 600 | Fr6H5 | 37.671 | 39 | −390.49556 | −0.038 | 0.0112 |
| VASP | r2scan+rvv10 (spin) | 500 | Fr3H3O2 | 23.044 | 9 | −216.09532 |  | 0.8732 |
| VASP | r2scan+rvv10 | 600 | Fr3H3O2 | 22.556 | 9 | −216.13599 | 0.017 | 0.0282 |
| VASP | r2scan+rvv10 | 600 | Fr3H3O2 | 22.556 | 39 | −216.13698 | −0.025 | 0.0268 |
| VASP | r2scan+rvv10 (spin) | 500 | Fr5H4 | 40.589 | 6 | −324.70593 |  | 0.0316 |
| VASP | r2scan+rvv10 (spin) | 600 | Fr5H4 | 38.561 | 6 | −324.73320 | −0.004 | 0.0032 |
| VASP | r2scan+rvv10 | 500 | Fr5H4 | 38.561 | 9 | −324.60775 |  | 0.0381 |
| VASP | r2scan+rvv10 (spin) | 500 | Fr5H4 | 38.561 | 9 | −324.73369 |  | 0.0159 |
| VASP | r2scan+rvv10 (spin) | 600 | Fr5H4 | 38.561 | 15 | −324.72926 | −0.045 | 0.0130 |
| VASP | r2scan+rvv10 (spin) | 600 | Fr5H4 | 38.561 | 28 | −324.72828 | −0.044 | 0.0147 |
| VASP | r2scan+rvv10 (spin) | 500 | Fr2H2O2 | 19.417 | 16 | −150.55576 |  | 0.8340 |
| VASP | r2scan+rvv10 | 600 | Fr2H2O2 | 19.168 | 11 | −150.59339 | −0.011 | 0.0325 |
| VASP | r2scan+rvv10 | 600 | Fr2H2O2 | 19.168 | 56 | −150.59775 | −0.080 | 0.0317 |
| VASP | r2scan+rvv10 (spin) | 500 | Fr1H1 | 30.549 | 10 | −65.74773 |  | 0.0000 |
| VASP | r2scan+rvv10 | 600 | Fr1H1 | 29.307 | 8 | −65.75382 | 0.030 | 0.0000 |
| VASP | r2scan+rvv10 | 600 | Fr1H1 | 29.307 | 28 | −65.75191 | 0.016 | 0.0000 |
| VASP | r2scan+rvv10 (spin) | 500 | Fr4H4O4 | 19.490 | 10 | −301.12228 |  | 0.8266 |
| VASP | r2scan+rvv10 | 600 | Fr4H4O4 | 19.130 | 6 | −301.18033 | 0.042 | 0.0144 |
| VASP | r2scan+rvv10 | 600 | Fr4H4O4 | 19.130 | 33 | −301.18917 | −0.030 | 0.0152 |
| VASP | r2scan+rvv10 (spin) | 500 | Fr2H1 | 57.171 | 12 | −127.56134 |  | 0.0537 |
| VASP | r2scan+rvv10 (spin) | 600 | Fr2H1 | 53.326 | 18 | −127.55788 | −0.004 | 0.0055 |
| VASP | r2scan+rvv10 | 500 | Fr2H1 | 53.326 | 57 | −127.55789 |  | 0.0240 |
| VASP | r2scan+rvv10 (spin) | 500 | Fr2H1 | 53.326 | 57 | −127.55925 |  | 0.0212 |
| VASP | r2scan+rvv10 (spin) | 600 | Fr2H1 | 53.326 | 199 | −127.55707 | 0.041 | 0.0252 |
| VASP | r2scan+rvv10 (spin) | 500 | Fr6O2 | 70.805 | 4 | −389.64771 |  | 0.1524 |
| VASP | r2scan+rvv10 (spin) | 600 | Fr6O2 | 58.564 | 6 | −389.88181 | 0.002 | 0.0016 |
| VASP | r2scan+rvv10 (spin) | 600 | Fr6O2 | 58.563 | 6 | −389.88180 | −0.000 | 0.0005 |
| VASP | r2scan+rvv10 (spin) | 600 | Fr6O2 | 58.699 | 6 | −389.88175 | −0.007 | 0.0061 |
| VASP | r2scan+rvv10 | 500 | Fr6O2 | 58.699 | 12 | −389.88430 |  | 0.0086 |
| VASP | r2scan+rvv10 (spin) | 500 | Fr6O2 | 58.699 | 12 | −389.88430 |  | 0.0103 |
| VASP | r2scan+rvv10 (spin) | 600 | Fr6O2 | 58.699 | 20 | −389.86692 | −0.032 | 0.0150 |
